# A search for the first reaction for F1-1: Na4Tl2Zn12Ag3Hg3Au36

Its self-consistent runs, the preliminary ones and those for corrections included. Energies and band edges depend on the program, functional, cutoff and k-points
| Program | Functional | Cutoff (eV) | Cell | Å³/atom | k-points | Energy (eV) | Pressure (GPa) | Largest force (eV/Å) |
| --- | --- | --- | --- | --- | --- | --- | --- | --- |
| VASP | r2scan+rvv10 (spin) | 500 | Zn1Au1 | 15.577 | 14 | −58.32017 |  | 0.0000 |
| VASP | r2scan+rvv10 | 600 | Zn1Au1 | 15.433 | 35 | −58.35325 | 0.051 | 0.0000 |
| VASP | r2scan+rvv10 (spin) | 500 | Zn1Au1 | 15.433 | 60 | −58.35395 |  | 0.0000 |
| VASP | r2scan+rvv10 | 500 | Zn1Au1 | 15.433 | 60 | −58.35395 |  | 0.0000 |
| VASP | r2scan+rvv10 | 600 | Zn1Au1 | 15.433 | 140 | −58.36257 | −0.174 | 0.0000 |
| VASP | r2scan+rvv10 (spin) | 500 | Zn4Au12 | 16.820 | 8 | −629.19982 |  | 0.0458 |
| VASP | r2scan+rvv10 | 600 | Zn4Au12 | 16.355 | 12 | −629.49944 | −0.130 | 0.0105 |
| VASP | r2scan+rvv10 (spin) | 500 | Zn4Au12 | 16.355 | 27 | −629.42991 |  | 0.0326 |
| VASP | r2scan+rvv10 | 500 | Zn4Au12 | 16.355 | 27 | −629.42991 |  | 0.0357 |
| VASP | r2scan+rvv10 | 600 | Zn4Au12 | 16.355 | 42 | −629.50328 | 0.212 | 0.0704 |
| VASP | r2scan+rvv10 (spin) | 500 | Tl1Hg3 | 27.363 | 8 | −198.65180 |  | 0.0000 |
| VASP | r2scan+rvv10 | 600 | Tl1Hg3 | 26.381 | 10 | −198.79467 | 0.054 | 0.0000 |
| VASP | r2scan+rvv10 (spin) | 500 | Tl1Hg3 | 26.381 | 19 | −198.78901 |  | 0.0000 |
| VASP | r2scan+rvv10 | 500 | Tl1Hg3 | 26.381 | 19 | −198.78901 |  | 0.0000 |
| VASP | r2scan+rvv10 | 600 | Tl1Hg3 | 26.381 | 56 | −198.81708 | −0.273 | 0.0000 |
| VASP | r2scan+rvv10 (spin) | 500 | Au2Zn1Ag1 | 16.673 | 16 | −126.71312 |  | 0.0466 |
| VASP | r2scan+rvv10 | 600 | Au2Zn1Ag1 | 16.256 | 18 | −126.76081 | −0.077 | 0.0013 |
| VASP | r2scan+rvv10 (spin) | 500 | Au2Zn1Ag1 | 16.256 | 50 | −126.73096 |  | 0.0316 |
| VASP | r2scan+rvv10 | 500 | Au2Zn1Ag1 | 16.256 | 50 | −126.73096 |  | 0.0259 |
| VASP | r2scan+rvv10 | 600 | Au2Zn1Ag1 | 16.256 | 165 | −126.76214 | −0.031 | 0.0093 |
| VASP | r2scan+rvv10 (spin) | 500 | Au8Hg1Na3 | 20.239 | 5 | −457.23284 |  | 0.1447 |
| VASP | r2scan+rvv10 | 600 | Au8Hg1Na3 | 19.809 | 8 | −457.14643 | 0.013 | 0.0211 |
| VASP | r2scan+rvv10 (spin) | 500 | Au8Hg1Na3 | 19.809 | 16 | −457.27569 |  | 0.1457 |
| VASP | r2scan+rvv10 | 500 | Au8Hg1Na3 | 19.809 | 16 | −457.27568 |  | 0.1450 |
| VASP | r2scan+rvv10 | 600 | Au8Hg1Na3 | 19.809 | 28 | −457.25711 | −0.215 | 0.1474 |
| VASP | r2scan+rvv10 (spin) | 500 | Na3Tl1Au8 | 20.520 | 5 | −460.97585 |  | 0.1210 |
| VASP | r2scan+rvv10 | 600 | Na3Tl1Au8 | 20.190 | 8 | −460.97087 | −0.014 | 0.0070 |
| VASP | r2scan+rvv10 (spin) | 500 | Na3Tl1Au8 | 20.190 | 16 | −461.01485 |  | 0.2136 |
| VASP | r2scan+rvv10 | 500 | Na3Tl1Au8 | 20.190 | 16 | −461.01484 |  | 0.2131 |
| VASP | r2scan+rvv10 | 600 | Na3Tl1Au8 | 20.190 | 28 | −460.99208 | −0.276 | 0.2528 |
| VASP | r2scan+rvv10 | 600 | Na3Tl1Au8 | 20.055 | 28 | −461.06790 | 0.045 | 0.0168 |
| VASP | r2scan+rvv10 (spin) | 500 | Na2Au4 | 20.309 | 8 | −206.28670 |  | 0.0000 |
| VASP | r2scan+rvv10 | 600 | Na2Au4 | 19.809 | 8 | −206.32498 | 0.049 | 0.0000 |
| VASP | r2scan+rvv10 (spin) | 500 | Na2Au4 | 19.809 | 16 | −206.42751 |  | 0.0000 |
| VASP | r2scan+rvv10 | 500 | Na2Au4 | 19.809 | 16 | −206.42750 |  | 0.0000 |
| VASP | r2scan+rvv10 | 600 | Na2Au4 | 19.809 | 20 | −206.40251 | −0.011 | 0.0000 |
| VASP | r2scan+rvv10 (spin) | 500 | Au2Tl2 | 24.145 | 20 | −204.35172 |  | 0.1104 |
| VASP | r2scan+rvv10 | 600 | Au2Tl2 | 23.017 | 28 | −204.34654 | 0.014 | 0.0062 |
| VASP | r2scan+rvv10 (spin) | 500 | Au2Tl2 | 23.017 | 84 | −204.21382 |  | 0.1192 |
| VASP | r2scan+rvv10 | 500 | Au2Tl2 | 23.017 | 84 | −204.21381 |  | 0.1165 |
| VASP | r2scan+rvv10 | 600 | Au2Tl2 | 23.017 | 342 | −204.23861 | 0.277 | 0.0859 |
| VASP | r2scan+rvv10 | 600 | O1H2 | 650.000 | 1 | −15.06425 | −0.002 | 0.0013 |
| VASP | r2scan+rvv10 | 600 | O1H2 | 650.000 | 1 | −15.06427 | −0.002 | 0.0012 |
| VASP | r2scan+rvv10 (spin) | 500 | H24O12 | 7.553 | 6 | −189.25167 |  | 0.1471 |
| VASP | r2scan+rvv10 | 600 | H24O12 | 7.623 | 6 | −189.36414 | 0.038 | 0.0126 |
| VASP | r2scan+rvv10 | 600 | H24O12 | 7.623 | 16 | −189.36403 | −0.232 | 0.0126 |
| VASP | r2scan+rvv10 (spin) | 500 | H24O12 | 7.799 | 6 | −189.14530 |  | 0.1302 |
| VASP | r2scan+rvv10 | 600 | H24O12 | 7.701 | 6 | −189.29031 | 0.011 | 0.0062 |
| VASP | r2scan+rvv10 | 600 | H24O12 | 7.701 | 18 | −189.29003 | −0.193 | 0.0065 |
| VASP | r2scan+rvv10 (spin) | 500 | H8O4 | 6.227 | 12 | −63.04217 |  | 0.1829 |
| VASP | r2scan+rvv10 | 600 | H8O4 | 6.064 | 12 | −63.09340 | 0.126 | 0.0226 |
| VASP | r2scan+rvv10 | 600 | H8O4 | 6.064 | 40 | −63.09294 | −0.169 | 0.0225 |
| VASP | r2scan+rvv10 (spin) | 500 | Ag1Au1 | 17.604 | 24 | −68.32530 |  | 0.0000 |
| VASP | r2scan+rvv10 | 600 | Ag1Au1 | 17.096 | 60 | −68.33997 | −0.061 | 0.0000 |
| VASP | r2scan+rvv10 (spin) | 500 | Ag1Au1 | 17.096 | 120 | −68.32110 |  | 0.0000 |
| VASP | r2scan+rvv10 | 500 | Ag1Au1 | 17.096 | 120 | −68.32110 |  | 0.0000 |
| VASP | r2scan+rvv10 | 600 | Ag1Au1 | 17.096 | 275 | −68.34628 | −0.111 | 0.0000 |
| VASP | r2scan+rvv10 (spin) | 500 | Au2Tl6 | 27.401 | 11 | −414.38655 |  | 0.1940 |
| VASP | r2scan+rvv10 | 600 | Au2Tl6 | 26.396 | 15 | −414.83175 | −0.023 | 0.0094 |
| VASP | r2scan+rvv10 | 600 | Au2Tl6 | 26.396 | 52 | −414.67992 | 0.277 | 0.0635 |
| VASP | r2scan+rvv10 | 600 | Au2Tl6 | 26.418 | 52 | −414.74492 | −0.029 | 0.0060 |
| VASP | r2scan+rvv10 (spin) | 500 | Na4H4O4 | 9.516 | 16 | −67.56672 |  | 0.1067 |
| VASP | r2scan+rvv10 | 600 | Na4H4O4 | 9.216 | 12 | −67.60481 | −0.008 | 0.0112 |
| VASP | r2scan+rvv10 | 600 | Na4H4O4 | 9.216 | 45 | −67.60404 | −0.014 | 0.0124 |
| VASP | r2scan+rvv10 (spin) | 500 | Zn1Au2 | 16.460 | 26 | −107.83384 |  | 0.0785 |
| VASP | r2scan+rvv10 | 600 | Zn1Au2 | 16.029 | 40 | −107.86064 | −0.003 | 0.0034 |
| VASP | r2scan+rvv10 (spin) | 500 | Zn1Au2 | 16.029 | 93 | −107.83729 |  | 0.0024 |
| VASP | r2scan+rvv10 | 500 | Zn1Au2 | 16.029 | 93 | −107.83729 |  | 0.0006 |
| VASP | r2scan+rvv10 | 600 | Zn1Au2 | 16.029 | 363 | −107.86484 | 0.148 | 0.0042 |
| VASP | r2scan+rvv10 (spin) | 500 | Zn8Au24 | 16.818 | 6 | −1258.71088 |  | 0.0884 |
| VASP | r2scan+rvv10 | 600 | Zn8Au24 | 16.375 | 6 | −1259.00347 | 0.009 | 0.0092 |
| VASP | r2scan+rvv10 (spin) | 500 | Zn8Au24 | 16.375 | 10 | −1259.09262 |  | 0.0616 |
| VASP | r2scan+rvv10 | 500 | Zn8Au24 | 16.375 | 10 | −1259.09263 |  | 0.0634 |
| VASP | r2scan+rvv10 | 600 | Zn8Au24 | 16.375 | 18 | −1259.03930 | 0.037 | 0.0325 |
| VASP | r2scan+rvv10 (spin) | 500 | Hg10Tl2 | 27.509 | 8 | −592.47629 |  | 0.0950 |
| VASP | r2scan+rvv10 | 600 | Hg10Tl2 | 25.748 | 12 | −592.23804 | 0.053 | 0.0171 |
| VASP | r2scan+rvv10 | 600 | Hg10Tl2 | 25.415 | 10 | −592.83770 | −0.056 | 0.0096 |
| VASP | r2scan+rvv10 (spin) | 500 | Hg10Tl2 | 25.415 | 24 | −592.24160 |  | 0.0396 |
| VASP | r2scan+rvv10 | 500 | Hg10Tl2 | 25.415 | 24 | −592.24159 |  | 0.0395 |
| VASP | r2scan+rvv10 | 600 | Hg10Tl2 | 25.415 | 36 | −592.29709 | 0.648 | 0.0475 |
| VASP | r2scan+rvv10 | 600 | Hg10Tl2 | 25.792 | 36 | −592.49073 | 0.061 | 0.0046 |
| VASP | r2scan+rvv10 (spin) | 500 | Tl2Hg4Au2 | 24.692 | 15 | −399.08031 |  | 0.0841 |
| VASP | r2scan+rvv10 | 600 | Tl2Hg4Au2 | 23.742 | 17 | −399.30824 | 0.020 | 0.0079 |
| VASP | r2scan+rvv10 (spin) | 500 | Tl2Hg4Au2 | 23.742 | 44 | −399.11838 |  | 0.0522 |
| VASP | r2scan+rvv10 | 500 | Tl2Hg4Au2 | 23.742 | 44 | −399.11838 |  | 0.0509 |
| VASP | r2scan+rvv10 | 600 | Tl2Hg4Au2 | 23.742 | 84 | −399.15411 | 0.517 | 0.0647 |
| VASP | r2scan+rvv10 (spin) | 500 | Na1Tl1Au4 | 20.816 | 8 | −254.58607 |  | 0.0845 |
| VASP | r2scan+rvv10 | 600 | Na1Tl1Au4 | 20.453 | 8 | −254.61597 | 0.058 | 0.0092 |
| VASP | r2scan+rvv10 (spin) | 500 | Na1Tl1Au4 | 20.453 | 16 | −254.63112 |  | 0.0478 |
| VASP | r2scan+rvv10 | 500 | Na1Tl1Au4 | 20.453 | 16 | −254.63111 |  | 0.0500 |
| VASP | r2scan+rvv10 | 600 | Na1Tl1Au4 | 20.453 | 20 | −254.65794 | −0.441 | 0.0741 |
